# Phonons of Sr5Pt4 in DFT: SrNb5Pt3

Calculated with VASP (r²SCAN+rVV10) and phonopy.

## The displacements

| Run | Atom | Displacement (Å) | Energy above the undisplaced cell (meV) | Restoring force over displacement (eV/Å²) | Electronic steps |
| --- | --- | --- | --- | --- | --- |
| 1 | Sr 1 | 0.0139 0.0000 0.0143 | 1.04 | 5.394 | 13 |
| 2 | Sr 1 | 0.0139 0.0000 −0.0143 | 0.78 | 4.083 | 13 |
| 3 | Sr 1 | 0.0000 0.0200 0.0000 | 1.13 | 5.642 | 15 |
| 4 | Sr 17 | 0.0139 0.0000 0.0143 | 0.59 | 2.860 | 14 |
| 5 | Sr 17 | 0.0139 0.0000 −0.0143 | 0.81 | 4.048 | 13 |
| 6 | Sr 17 | 0.0000 0.0200 0.0000 | 0.65 | 3.137 | 16 |
| 7 | Sr 33 | 0.0082 0.0162 0.0084 | 0.93 | 4.334 | 13 |
| 8 | Sr 33 | 0.0139 0.0000 −0.0143 | 1.00 | 4.496 | 12 |
| 9 | Pt 41 | 0.0139 0.0000 0.0143 | 0.83 | 3.863 | 11 |
| 10 | Pt 41 | 0.0139 0.0000 −0.0143 | 0.99 | 4.016 | 12 |
| 11 | Pt 41 | 0.0000 0.0200 0.0000 | 0.83 | 3.976 | 14 |
| 12 | Pt 57 | 0.0082 0.0162 0.0084 | 0.60 | 3.431 | 11 |
| 13 | Pt 57 | 0.0139 0.0000 −0.0143 | 1.63 | 6.031 | 17 |
| 14 | Pt 65 | 0.0082 0.0162 0.0084 | 0.61 | 3.855 | 11 |
| 15 | Pt 65 | 0.0139 0.0000 −0.0143 | 0.98 | 3.920 | 12 |
| 16 | Sr 1 | −0.0139 0.0000 −0.0143 | 1.16 | 5.372 | 12 |
| 17 | Sr 1 | −0.0139 0.0000 0.0143 | 0.91 | 4.086 | 13 |
| 18 | Sr 1 | 0.0000 −0.0200 0.0000 | 1.19 | 5.651 | 14 |
| 19 | Sr 17 | −0.0139 0.0000 −0.0143 | 0.61 | 2.840 | 13 |
| 20 | Sr 17 | −0.0139 0.0000 0.0143 | 0.86 | 4.038 | 12 |
| 21 | Sr 17 | 0.0000 −0.0200 0.0000 | 0.64 | 3.099 | 11 |
| 22 | Sr 33 | −0.0082 −0.0162 −0.0084 | 0.87 | 4.344 | 13 |
| 23 | Sr 33 | −0.0139 0.0000 0.0143 | 0.81 | 4.556 | 11 |
| 24 | Pt 41 | −0.0139 0.0000 −0.0143 | 0.78 | 3.876 | 12 |
| 25 | Pt 41 | −0.0139 0.0000 0.0143 | 0.70 | 4.101 | 13 |
| 26 | Pt 41 | 0.0000 −0.0200 0.0000 | 0.82 | 3.967 | 13 |
| 27 | Pt 57 | −0.0082 −0.0162 −0.0084 | 0.84 | 3.489 | 11 |
| 28 | Pt 57 | −0.0139 0.0000 0.0143 | 0.83 | 6.342 | 12 |
| 29 | Pt 65 | −0.0082 −0.0162 −0.0084 | 0.98 | 3.840 | 11 |
| 30 | Pt 65 | −0.0139 0.0000 0.0143 | 0.59 | 3.936 | 12 |

## The run that the report quotes

```
DAV:   8    -0.247511564251E+04   -0.55893E-05   -0.20354E-04 14296   0.354E-02    0.364E-01
DAV:   9    -0.247511571307E+04   -0.70561E-04   -0.99871E-05 12720   0.210E-02    0.164E-01
DAV:  10    -0.247511572843E+04   -0.15357E-04   -0.83061E-05 12304   0.126E-02    0.694E-02
DAV:  11    -0.247511572499E+04    0.34330E-05   -0.55844E-06  9096   0.482E-03    0.455E-02
DAV:  12    -0.247511572094E+04    0.40529E-05   -0.23431E-06  6664   0.347E-03    0.259E-02
DAV:  13    -0.247511571720E+04    0.37466E-05   -0.14178E-06  6344   0.231E-03    0.116E-02
DAV:  14    -0.247511571906E+04   -0.18668E-05   -0.52525E-07  6304   0.125E-03
   1 F= -.24751157E+04 E0= -.24750618E+04  d E =-.107798E+00
```

```
  FREE ENERGIE OF THE ION-ELECTRON SYSTEM (eV)
  ---------------------------------------------------
  free  energy   TOTEN  =     -2475.11571906 eV

  energy  without entropy=    -2475.00792113  energy(sigma->0) =    -2475.06182009
 POSITION                                       TOTAL-FORCE (eV/Angst)
 -----------------------------------------------------------------------------------
      9.23847      1.85174     -2.63311         0.015973      0.113400      0.007975
      9.23847      1.87174      5.43918         0.005992      0.000342     -0.000359
     13.16626      5.86541     -1.40304         0.005715     -0.001257     -0.000969
      5.31067      5.86541     -1.40304         0.007062     -0.001254      0.000618
      6.47270      9.60889      2.63311        -0.005916      0.000142      0.000389
      6.47270      9.60889     -5.43918        -0.006188      0.000353      0.000456
      2.54491     13.60256      1.40304        -0.004305     -0.001265     -0.002668
     10.40049     13.60256      1.40304        -0.006351     -0.001232     -0.000226
      6.47270     13.60256      2.63311        -0.006007     -0.000250      0.000156
      6.47270     13.60256     -5.43918        -0.008599     -0.002894     -0.000485
      2.54491      9.60889      1.40304        -0.005970      0.000313     -0.000357
     10.40049      9.60889      1.40304        -0.005874      0.000314     -0.000397
      9.23847      5.86541     -2.63311         0.006079     -0.013401     -0.000136
      9.23847      5.86541      5.43918         0.006024     -0.000336     -0.000248
     13.16626      1.87174     -1.40304         0.006704      0.002765     -0.001205
      5.31067      1.87174     -1.40304         0.005873      0.002759      0.001553
      7.99746      1.51501     -6.60987         0.000466      0.002394     -0.002175
      7.99746      1.51501      1.46242        -0.001500      0.000954      0.000199
      4.06966      6.22214      2.57373        -0.001070     -0.002742      0.001500
     11.92525      6.22214      2.57373        -0.000097      0.000578      0.000547
      7.71371      9.25216      6.60987         0.000022     -0.000627      0.000352
      7.71371      9.25216     -1.46242         0.000133     -0.000286      0.000432
     11.64150     13.95929     -2.57373         0.005734     -0.006521      0.000387
      3.78592     13.95929     -2.57373        -0.000146      0.000008     -0.000065
      7.71371     13.95929      6.60987         0.000275      0.000540      0.000519
      7.71371     13.95929     -1.46242        -0.006717     -0.012494      0.006027
     11.64150      9.25216     -2.57373         0.000048     -0.000428     -0.000316
      3.78592      9.25216     -2.57373        -0.000022     -0.000572     -0.000454
      7.99746      6.22214     -6.60987         0.000820     -0.000206     -0.000135
      7.99746      6.22214      1.46242        -0.000335     -0.000329     -0.001268
      4.06966      1.51501      2.57373         0.001109      0.002605     -0.000973
     11.92525      1.51501      2.57373        -0.000289      0.000355      0.001217
      2.65820      3.86857      0.08433        -0.004110      0.000038      0.001588
     10.51379      3.86857      0.08433        -0.010414     -0.005147     -0.013138
      6.58600      3.86857      3.95181        -0.006643      0.000006      0.000377
      6.58600      3.86857     -4.12047         0.007405     -0.004580      0.006731
     13.05296     11.60572     -0.08433         0.004066     -0.000369      0.000591
      5.19738     11.60572     -0.08433         0.004471      0.000041      0.000353
      9.12517     11.60572     -3.95181         0.004458     -0.002172     -0.000012
      9.12517     11.60572      4.12047         0.004461     -0.000032     -0.000584
      9.06578     14.83159     -4.24635        -0.000195     -0.028479     -0.011448
      9.06578     14.83159      3.82593        -0.003109     -0.000091      0.005167
      5.13798      8.37986      0.21021        -0.003584      0.000473     -0.005398
     12.99357      8.37986      0.21021        -0.003444      0.000623     -0.005594
      6.64539      7.09444      4.24635         0.003988      0.001005     -0.005414
      6.64539      7.09444     -3.82593         0.003556      0.000341     -0.005722
     10.57318      0.64271     -0.21021         0.008658     -0.009998      0.015950
      2.71760      0.64271     -0.21021         0.003106     -0.001012      0.005772
      6.64539      0.64271      4.24635         0.003414     -0.000864     -0.005233
      6.64539      0.64271     -3.82593        -0.010805     -0.004936     -0.008993
     10.57318      7.09444     -0.21021         0.003544      0.000618      0.005746
      2.71760      7.09444     -0.21021         0.003559      0.000864      0.005036
      9.06578      8.37986     -4.24635        -0.003702      0.000886      0.005648
      9.06578      8.37986      3.82593        -0.003600      0.000366      0.005598
      5.13798     14.83159      0.21021        -0.003407     -0.000602     -0.005881
     12.99357     14.83159      0.21021        -0.003028      0.000149     -0.004952
      7.59179      3.86857      7.21023        -0.006761     -0.000107      0.015952
      7.59179      3.86857     -0.86206        -0.002769     -0.010766      0.010748
     11.51959      3.86857     -3.17409        -0.021234     -0.012037     -0.014653
      3.66400      3.86857     -3.17409        -0.006557     -0.000143     -0.016389
      8.11937     11.60572     -7.21023         0.007065      0.000734     -0.015421
      8.11937     11.60572      0.86206         0.006895      0.000036     -0.016134
      4.19158     11.60572      3.17409         0.006552      0.000284      0.016306
     12.04717     11.60572      3.17409         0.007222      0.000284      0.016111
      9.62025      3.86857     -5.08700         0.003963     -0.007835      0.023263
      9.62025      3.86857      2.98528         0.003454     -0.000346      0.013969
      5.69246      3.86857      1.05086         0.004635      0.000535     -0.015357
     13.54805      3.86857      1.05086         0.002828     -0.000648     -0.013889
      6.09091     11.60572      5.08700        -0.003291      0.000267     -0.013884
      6.09091     11.60572     -2.98528        -0.002876      0.000613     -0.014078
     10.01871     11.60572     -1.05086        -0.003323      0.000119      0.013535
      2.16312     11.60572     -1.05086        -0.003093      0.000153      0.013844
 -----------------------------------------------------------------------------------
    total drift:                               -0.000050     -0.000292     -0.000040
```

## Frequencies at the wave vectors that the supercell holds, in THz

(0.500, 0.500, 0.000): 0.98 0.98 1.02 1.02 1.24 1.24 1.24 1.24 1.39 1.39 1.42 1.42 1.46 1.46 1.52 1.52 1.58 1.58 1.67 1.67 1.69 1.69 1.70 1.70 1.70 1.70 1.87 1.87 1.98 1.98 2.00 2.00 2.04 2.04 2.09 2.09 2.18 2.18 2.18 2.18 2.24 2.24 2.37 2.37 2.53 2.53 2.54 2.54 2.55 2.55 2.60 2.60 2.65 2.65 2.71 2.71 2.79 2.79 2.83 2.83 3.00 3.00 3.05 3.05 3.09 3.09 3.13 3.13 3.24 3.24 3.25 3.25 3.40 3.40 3.46 3.46 3.50 3.50 3.56 3.56 3.64 3.64 3.65 3.65 3.80 3.80 3.84 3.84 4.01 4.01 4.15 4.15 4.15 4.15 4.23 4.23 4.38 4.38 4.39 4.39 4.42 4.42 4.55 4.55 4.83 4.83 4.88 4.88
